# A search for the easiest sulfiding for F1-1: Mg2SbP3O12

Its self-consistent runs, the preliminary ones and those for corrections included. Energies and band edges depend on the cutoff and k-points, and different programs and functionals share no zero
| Program | Functional | Cutoff (eV) | Cell | Å³/atom | k-points | Energy (eV) | Pressure (GPa) | Largest force (eV/Å) |
| --- | --- | --- | --- | --- | --- | --- | --- | --- |
| VASP | r2scan+rvv10 (spin) | 500 | Mg8P8O28 | 10.971 | 6 | −388.60160 |  | 0.1487 |
| VASP | r2scan+rvv10 | 600 | Mg8P8O28 | 10.720 | 4 | −388.78906 | 0.082 | 0.0201 |
| VASP | r2scan+rvv10 | 600 | Mg8P8O28 | 10.720 | 20 | −388.79124 | 0.060 | 0.0216 |
| VASP | r2scan+rvv10 (spin) | 500 | Sb2P2O10 | 12.502 | 12 | −153.68007 |  | 0.0448 |
| VASP | r2scan+rvv10 | 600 | Sb2P2O10 | 12.291 | 10 | −153.72319 | 0.168 | 0.0163 |
| VASP | r2scan+rvv10 | 600 | Sb2P2O10 | 12.291 | 44 | −153.72470 | 0.151 | 0.0181 |
| VASP | r2scan+rvv10 | 600 | S1H2 | 650.000 | 1 | −14.82476 | −0.001 | 0.0001 |
| VASP | r2scan+rvv10 | 600 | S1H2 | 650.000 | 1 | −14.82476 | −0.001 | 0.0002 |
| VASP | r2scan+rvv10 | 600 | O1H2 | 650.000 | 1 | −15.06425 | −0.002 | 0.0013 |
| VASP | r2scan+rvv10 | 600 | O1H2 | 650.000 | 1 | −15.06427 | −0.002 | 0.0012 |
| VASP | r2scan+rvv10 (spin) | 500 | Mg2P4O12 | 11.293 | 11 | −160.15947 |  | 0.0497 |
| VASP | r2scan+rvv10 | 600 | Mg2P4O12 | 11.086 | 8 | −160.23072 | −0.024 | 0.0240 |
| VASP | r2scan+rvv10 | 600 | Mg2P4O12 | 11.086 | 34 | −160.23090 | −0.029 | 0.0241 |
| VASP | r2scan+rvv10 (spin) | 500 | Mg2S2O8 | 11.054 | 14 | −95.85930 |  | 0.1079 |
| VASP | r2scan+rvv10 | 600 | Mg2S2O8 | 10.771 | 12 | −95.93502 | 0.027 | 0.0071 |
| VASP | r2scan+rvv10 | 600 | Mg2S2O8 | 10.771 | 36 | −95.93508 | −0.020 | 0.0069 |
| VASP | r2scan+rvv10 (spin) | 500 | Sb2P2O8 | 13.894 | 15 | −139.23306 |  | 0.0641 |
| VASP | r2scan+rvv10 | 600 | Sb2P2O8 | 13.441 | 11 | −139.27709 | 0.027 | 0.0063 |
| VASP | r2scan+rvv10 | 600 | Sb2P2O8 | 13.441 | 44 | −139.27680 | −0.020 | 0.0030 |
